# Phonons of SmF3 in DFT: SmMgScInF11

Calculated with VASP (r²SCAN+rVV10) and phonopy.

## The displacements

| Run | Atom | Displacement (Å) | Energy above the undisplaced cell (meV) | Restoring force over displacement (eV/Å²) | Electronic steps |
| --- | --- | --- | --- | --- | --- |
| 1 | F 1 | −0.0125 −0.0132 −0.0082 | 1.99 | 6.145 | 10 |
| 2 | F 1 | −0.0125 0.0132 0.0082 | 1.64 | 4.279 | 10 |
| 3 | F 1 | 0.0102 0.0108 −0.0134 | 1.80 | 5.174 | 10 |
| 4 | F 25 | −0.0125 −0.0132 −0.0082 | 1.88 | 5.547 | 10 |
| 5 | F 25 | −0.0125 0.0132 0.0082 | 2.26 | 7.222 | 10 |
| 6 | F 25 | 0.0102 0.0108 −0.0134 | 2.81 | 10.309 | 10 |
| 7 | F 31 | −0.0125 −0.0132 −0.0082 | 2.81 | 10.164 | 10 |
| 8 | F 31 | −0.0125 0.0132 0.0082 | 2.43 | 8.135 | 10 |
| 9 | F 31 | 0.0102 0.0108 −0.0134 | 1.59 | 4.210 | 10 |
| 10 | Sm 73 | −0.0125 −0.0132 −0.0082 | 3.85 | 15.419 | 10 |
| 11 | Sm 73 | −0.0125 0.0132 0.0082 | 4.27 | 17.621 | 10 |
| 12 | Sm 73 | 0.0102 0.0108 −0.0134 | 4.11 | 17.011 | 10 |
| 13 | F 1 | 0.0125 0.0132 0.0082 | 2.03 | 6.105 | 10 |
| 14 | F 1 | 0.0125 −0.0132 −0.0082 | 1.65 | 4.324 | 10 |
| 15 | F 1 | −0.0102 −0.0108 0.0134 | 1.81 | 5.012 | 10 |
| 16 | F 25 | 0.0125 0.0132 0.0082 | 1.89 | 5.530 | 10 |
| 17 | F 25 | 0.0125 −0.0132 −0.0082 | 2.13 | 6.877 | 10 |
| 18 | F 25 | −0.0102 −0.0108 0.0134 | 2.84 | 10.144 | 10 |
| 19 | F 31 | 0.0125 0.0132 0.0082 | 2.81 | 10.064 | 10 |
| 20 | F 31 | 0.0125 −0.0132 −0.0082 | 2.43 | 8.308 | 10 |
| 21 | F 31 | −0.0102 −0.0108 0.0134 | 1.67 | 4.248 | 10 |
| 22 | Sm 73 | 0.0125 0.0132 0.0082 | 3.87 | 15.361 | 10 |
| 23 | Sm 73 | 0.0125 −0.0132 −0.0082 | 4.35 | 17.650 | 10 |
| 24 | Sm 73 | −0.0102 −0.0108 0.0134 | 4.26 | 17.023 | 10 |

## The run that the report quotes

```
DAV:   4    -0.134482642930E+04   -0.36207E-02   -0.96160E-02  1392   0.122E+00    0.573E-01
DAV:   5    -0.134481977888E+04    0.66504E-02   -0.23861E-02  1408   0.511E-01    0.957E-02
DAV:   6    -0.134481998055E+04   -0.20167E-03   -0.39331E-03  1432   0.186E-01    0.787E-02
DAV:   7    -0.134481993946E+04    0.41081E-04   -0.45920E-04  1368   0.773E-02    0.265E-02
DAV:   8    -0.134481992436E+04    0.15107E-04   -0.17050E-05   920   0.149E-02    0.198E-02
DAV:   9    -0.134481991781E+04    0.65494E-05   -0.40506E-05  1176   0.172E-02    0.224E-03
DAV:  10    -0.134481991760E+04    0.21195E-06   -0.14874E-06   736   0.614E-03
   1 F= -.13448199E+04 E0= -.13448199E+04  d E =-.157410E-11
```

```
  FREE ENERGIE OF THE ION-ELECTRON SYSTEM (eV)
  ---------------------------------------------------
  free  energy   TOTEN  =     -1344.81991760 eV

  energy  without entropy=    -1344.81991760  energy(sigma->0) =    -1344.81991760
 POSITION                                       TOTAL-FORCE (eV/Angst)
 -----------------------------------------------------------------------------------
     -3.44049     -1.75328     -4.04018        -0.002862     -0.002152      0.008292
      3.19533      5.25985     -8.40445         0.019534     -0.011722     -0.011787
     -3.44049     -1.75328     -8.40445         0.003264     -0.000462     -0.001812
     -3.44049      5.25985      0.32410        -0.002196      0.000432     -0.005911
     -3.44049      5.25985     -8.40445        -0.010051     -0.001875     -0.002143
     -3.44049      5.25985     -4.04018        -0.002924      0.001226      0.001334
      0.12258      1.75328    -10.58659         0.006296      0.005422      0.000454
      0.12258      1.75328     -6.22232         0.004487      0.001360     -0.006916
      0.12258      1.75328     -1.85804        -0.001043     -0.000137     -0.000018
      0.12258      8.76641     -6.22232        -0.002971      0.005383      0.006384
     -6.51325      1.75328     -6.22232        -0.000111      0.000723     -0.001933
     -6.51325      1.75328     -1.85804         0.003135      0.005343     -0.011452
     -6.75840      5.25985      1.85804        -0.007300      0.001098      0.004889
     -6.75840      5.25985     -6.87051        -0.002255      0.000495      0.001569
     -6.75840      5.25985     -2.50623        -0.000951      0.000593      0.000723
     -6.75840     -1.75328     -2.50623         0.018537     -0.011744     -0.009751
     -0.12258      5.25985     -6.87051         0.018461     -0.011764     -0.018792
     -0.12258      5.25985     -2.50623        -0.001081     -0.000677      0.005896
     -3.19533      8.76641     -4.68837        -0.006956      0.007546      0.000234
     -3.19533      8.76641     -0.32410        -0.001351      0.000126     -0.002885
     -9.83116      1.75328     -0.32410        -0.007546      0.003753      0.005530
     -3.19533      1.75328     -9.05265         0.005097     -0.001058      0.005124
     -3.19533      1.75328     -4.68837         0.000664     -0.001685      0.002560
     -3.19533      1.75328     -0.32410         0.007513     -0.000537     -0.001150
     -2.21698      7.47065     -7.00321        -0.011411      0.007596      0.005688
     -2.21698      7.47065     -2.63893        -0.001633      0.001766     -0.001090
     -8.85281      0.45752     -2.63893        -0.002285      0.003722     -0.008401
      4.41884      7.47065     -7.00321         0.006034     -0.004885     -0.002839
     -2.21698      0.45752     -7.00321         0.003143     -0.001340     -0.001983
     -2.21698      0.45752     -2.63893         0.000058     -0.007433      0.000805
     -1.10093     -0.45752     -0.45680        -0.005046     -0.002395     -0.003967
     -1.10093     -0.45752     -9.18535        -0.000667      0.001394     -0.003569
     -1.10093     -0.45752     -4.82107        -0.001029      0.000951     -0.001592
     -7.73675     -0.45752     -0.45680         0.031371     -0.025467     -0.010588
     -1.10093      6.55561     -4.82107        -0.002432      0.005214      0.003759
     -7.73675     -0.45752     -4.82107         0.001967     -0.000839     -0.002289
     -5.53489     -3.96409     -3.90748         0.005390      0.003830      0.009787
      1.10093      3.04904     -8.27175         0.018526     -0.032995      0.001340
      1.10093      3.04904     -3.90748         0.002207     -0.001212      0.002637
     -5.53489      3.04904      0.45680         0.002708      0.009991      0.001325
     -5.53489      3.04904     -8.27175        -0.001470      0.001220      0.001933
     -5.53489      3.04904     -3.90748         0.002403      0.001952      0.001623
      2.21698      3.96409    -10.45389         0.030114     -0.032567     -0.031108
      2.21698      3.96409     -6.08962         0.005422     -0.006297     -0.005166
     -4.41884     -3.04904     -6.08962        -0.000663      0.000607      0.004272
      2.21698     10.97722     -6.08962        -0.002700      0.001248      0.004181
     -4.41884      3.96409     -6.08962        -0.003048     -0.001823      0.003887
     -4.41884      3.96409     -1.72534         0.000966     -0.000448      0.000524
     -4.41884     -0.45752     -1.72534         0.016471     -0.012387     -0.011661
      2.21698      6.55561     -6.08962         0.009782     -0.003381      0.006077
     -4.41884     -0.45752     -6.08962        -0.001206     -0.000505      0.003277
    -11.05466     -0.45752     -1.72534        -0.005711      0.002206      0.001246
     -4.41884      6.55561     -6.08962        -0.005631      0.007507      0.001937
     -4.41884      6.55561     -1.72534        -0.001485      0.004706     -0.000464
     -5.53489      7.47065     -8.27175        -0.000696      0.002744      0.004768
     -5.53489      7.47065     -3.90748         0.000801      0.005533      0.001960
     -5.53489      7.47065      0.45680        -0.000381     -0.000350      0.002134
      1.10093      7.47065     -8.27175         0.009236     -0.035886     -0.011189
      1.10093      7.47065     -3.90748        -0.000474      0.001684      0.004488
     -5.53489      0.45752     -3.90748         0.002785     -0.004193      0.002682
     -1.10093     10.97722     -4.82107        -0.008764      0.002661     -0.003464
     -7.73675      3.96409     -4.82107        -0.003025      0.000783     -0.004222
     -7.73675      3.96409     -0.45680        -0.002977      0.006684     -0.002695
     -1.10093      3.96409     -9.18535         0.015225     -0.016929     -0.005522
     -1.10093      3.96409     -4.82107        -0.002806     -0.006838      0.003038
     -1.10093      3.96409     -0.45680         0.002060     -0.001306     -0.000329
     -8.85281      3.04904      1.72534        -0.013807      0.011727      0.006876
     -2.21698     10.06217     -2.63893        -0.003829      0.002905     -0.003880
     -8.85281      3.04904     -2.63893        -0.001575      0.002634     -0.003411
     -8.85281     -3.96409     -2.63893         0.004781     -0.002476     -0.005551
     -2.21698      3.04904     -7.00321        -0.000615     -0.005544     -0.002664
     -2.21698      3.04904     -2.63893        -0.000471     -0.000542     -0.002337
      0.88911      5.24661     -9.02050        -0.243291      0.224237      0.131333
      0.87659      5.25985     -4.64799        -0.014670      0.011516     -0.027554
     -5.75924     -1.75328     -4.64799        -0.010888      0.011678     -0.021302
     -5.75924      5.25985     -9.01226         0.012049      0.000381     -0.006699
     -5.75924      5.25985     -4.64799         0.001514     -0.001812     -0.004511
     -5.75924      5.25985     -0.28371         0.000468     -0.003348     -0.003623
     -4.19450      8.76641     -6.83013         0.019485     -0.044093     -0.027852
     -4.19450      8.76641     -2.46585         0.011682     -0.013402      0.016004
    -10.83032      1.75328     -2.46585         0.008505     -0.001736     -0.003402
      2.44133      8.76641     -6.83013        -0.021333     -0.010726     -0.018440
     -4.19450      1.75328     -6.83013         0.002651      0.006382     -0.007646
     -4.19450      1.75328     -2.46585        -0.007414      0.013502      0.001856
     -2.44133     -1.75328     -1.89842         0.054814      0.014680     -0.018297
      4.19450      5.25985     -6.26270        -0.000047      0.004261      0.025029
     -2.44133     -1.75328     -6.26270         0.000622     -0.005780      0.000693
     -9.07715     -1.75328     -1.89842         0.017915      0.015497      0.035145
     -2.44133      5.25985     -6.26270         0.029337      0.001450     -0.015294
     -2.44133      5.25985     -1.89842        -0.002599     -0.004683      0.003843
     -7.51241      1.75328      0.28371         0.031028     -0.063944     -0.005512
     -0.87659      8.76641     -4.08056         0.015600     -0.015066     -0.001712
     -7.51241      1.75328     -4.08056         0.002065     -0.006535      0.013837
     -0.87659      1.75328      0.28371        -0.006958     -0.002191      0.001913
     -0.87659      1.75328     -8.44484        -0.026112     -0.005746      0.010660
     -0.87659      1.75328     -4.08056         0.002572      0.002562      0.002827
 -----------------------------------------------------------------------------------
    total drift:                                0.000037     -0.000045      0.000030
```

## Frequencies at the wave vectors that the supercell holds, in THz

(0.333, 0.000, −0.333): 2.19 2.41 2.65 3.32 3.40 3.85 3.92 4.03 4.19 4.22 4.75 4.94 5.04 5.30 5.62 5.72 6.00 6.13 6.31 6.36 7.04 7.07 7.31 7.35 7.76 7.83 7.88 8.15 8.90 9.03 9.26 9.39 9.76 9.93 10.14 10.16 10.59 10.73 10.79 10.91 11.56 12.16 12.34 12.42 13.73 14.10 14.55 14.71

(0.000, 0.500, 0.500): 2.47 2.47 2.48 2.48 3.36 3.36 3.36 3.36 4.36 4.36 4.36 4.36 5.30 5.30 5.30 5.30 5.83 5.83 5.84 5.84 7.40 7.40 7.40 7.40 8.57 8.57 8.57 8.57 9.39 9.39 9.40 9.40 9.81 9.81 9.81 9.81 10.95 10.95 10.96 10.96 12.01 12.01 12.01 12.01 14.37 14.37 14.37 14.37

(0.333, 0.500, 0.167): 2.64 2.64 2.71 2.71 3.21 3.21 3.71 3.71 4.69 4.69 5.01 5.01 5.32 5.32 5.54 5.54 6.02 6.02 6.28 6.28 6.64 6.64 7.29 7.29 7.99 7.99 8.59 8.59 8.93 8.93 9.45 9.45 9.88 9.88 10.04 10.04 10.41 10.41 10.61 10.61 11.90 11.90 12.32 12.32 14.06 14.06 14.55 14.55

Further known sources of error: the phonons' missing dipole–dipole term.
